# Thermal expansion and heat capacity: Mn3VSb3O13, polymorph F1

The nominal charges in Mn3VSb3O13 are Mn +2, V +5, Sb +5 and O -2.

Thermal expansion and heat capacity of polymorph F1, from harmonic phonons in the learned potential
Polymorph F1's values are those of ordering F1-1 (P-1, 40 atoms) alone. It stands for 98% of the weight at 300 K, which is its own and that of any other orderings that weren't calculated and are assigned to it. It is periodic, so disorder among the sites isn't included.
| At 300 K | Value | Error bar | The bar covers |
| --- | --- | --- | --- |
| Volume expansion, first order (10⁻⁶/K) | 15.8 | ±1.5 | supercell, mesh and strain; the two theories |
| Volume expansion, quasi-harmonic over volume (10⁻⁶/K) | 17.3 | ±1.5 | the two theories; the fit's range |
| Grüneisen parameter, αBV/Cv | 0.88 | ±0.08 | supercell, mesh and strain; the two theories |
| Cp (J/(K mol of atoms)) | 18.35 | ±0.02 | supercell, mesh and strain; the expansion's bar |
| Vibrational entropy (J/(K mol of atoms)) | 17.34 | ±0.01 | supercell, mesh and strain |
| Static bulk modulus (GPa) | 146.7 | ±0.1 | supercell, mesh and strain |
| Bulk modulus, quasi-harmonic over volume (GPa) | 138.9 | ±0.9 | the fit's range |
| Cp (J/(g K)) | 0.465 | ±0.001 | supercell, mesh and strain; the expansion's bar |
| Debye temperature of the hot limit, from the mean square frequency (K) | 828 | not calculated | nothing |

Linear expansion of F1 at 300 K, to first order (10⁻⁶/K)
| Run | Along a | Along b | Along c | Least principal value | Middle | Greatest |
| --- | --- | --- | --- | --- | --- | --- |
| Main | 5.3 | 4.0 | 7.7 | 2.1 | 4.3 | 9.4 |
| Repeated with other settings | 5.2 | 3.8 | 8.0 | 2.0 | 4.4 | 9.4 |

Against temperature
| T (K) | Volume expansion, first order (10⁻⁶/K) | Volume expansion, quasi-harmonic over volume (10⁻⁶/K) | Cp, first order (J/(g K)) | Bulk modulus, quasi-harmonic over volume (GPa) |
| --- | --- | --- | --- | --- |
| 100 | 5.2 | 5.8 | 0.169 | 142.7 |
| 200 | 11.8 | 12.8 | 0.355 | 141.0 |
| 300 | 15.8 | 17.3 | 0.465 | 138.9 |
| 400 | 18.0 | 20.0 | 0.527 | 136.7 |
| 600 | 20.1 | 23.2 | 0.585 | 132.0 |
| 900 | 21.2 | 26.3 | 0.619 | 124.6 |

Sources of the error bar on the first-order volume expansion of F1, added in quadrature
| Source | Arithmetic | Change (10⁻⁶/K) |
| --- | --- | --- |
| supercell, mesh and strain | 15.83 − 15.81 | 0.02 |
| the two theories | 17.27 − 15.81 | 1.46 |

Limits and warnings
No bar covers anharmonicity beyond the quasi-harmonic level or the functional's error.
The potential has no spins, so magnetic order, its heat capacity and its coupling to the lattice are left out.
No separate long-range electric term is added to the phonons, so the splitting of longitudinal from transverse optical modes is missing at Γ and rough near it.
Values above room temperature assume that the phase survives.

Wall time and hardware
The relaxation and the phonons at rest, under strain and at each volume, with their tests, in the learned potential, for F1 (40 atoms in the cell): 176 s on one H100 and 20 CPU cores, both shared with up to five other calculations.
